# Thermal expansion and heat capacity: Fr5Hg, polymorph S9

Fr5Hg is treated as an alloy, with no charges.

Thermal expansion and heat capacity of polymorph S9, from harmonic phonons in PET-MAD
| T (K) | Heat capacity at a fixed cell (J/(K mol of atoms)) | Vibrational entropy (J/(K mol of atoms)) |
| --- | --- | --- |
| 50 | 22.11 | 26.48 |
| 100 | 24.12 | 42.64 |
| 150 | 24.54 | 52.51 |
| 200 | 24.68 | 59.60 |
| 250 | 24.75 | 65.11 |
| 300 | 24.79 | 69.63 |
| 350 | 24.81 | 73.45 |
| 400 | 24.83 | 76.77 |
| 450 | 24.84 | 79.69 |
| 500 | 24.85 | 82.31 |
| 600 | 24.85 | 86.84 |
| 700 | 24.86 | 90.67 |
| 800 | 24.86 | 93.99 |
| 900 | 24.87 | 96.92 |
| 1000 | 24.87 | 99.54 |

Limits and warnings
Polymorph S9's thermal expansion couldn't be calculated. To first order, warming to 300 K would strain it by −0.8% in the mean and 7.8% along one direction, and that theory is used only up to 1.7% and 3%. On the 22×6×2 mesh that gives the expansion, which can miss softer modes between its points, its lowest interpolated branch reaches 0.19i THz, and so soft a branch can make the strains from warming far too large.
For these phonons DFT's structure of S9 was relaxed afresh in PET-MAD, which changed it by 11.3% in volume and up to 0.70 Å in an atom's place. The phonons are those of the result, which can differ from the search's structure too.
With the force constants interpolated between the supercell's own wave vectors, S9 has imaginary modes down to 0.20i THz, which are left out of any sum that meets them. At q = (−1/3, −1/15, 4/15) in the conventional cell's reciprocal axes, interpolation gives 0.20i THz, and a supercell that holds that wave vector gives 0.40 THz. So that mode is an artefact of the interpolation.
In S9 55% of the rms force at 100 K isn't harmonic, so its values at that temperature and above are rough.
Values above room temperature assume that the phase survives. The electrons' heat capacity is left out.

Potential
The potential here is PET-MAD (pet-mad-s v1.6.0), an open one that learned r²SCAN and covers these elements. It has no spin–orbit coupling, and no bar covers that. Fr is given a mass of 223.02, and the heat and damage of radioactive decay are left out.

Wall time and hardware
The relaxation and the phonons at rest, under strain and at each volume, with their tests, in PET-MAD, for S9 (48 atoms in the cell): 670 s on 60 CPU cores, of which the potential used 20.
